# Local structure and the atoms' vibrations: Na3Hg2HN6O19, polymorph S15

The nominal charges in Na3Hg2HN6O19 are Na +1, Hg +2, H +1, N +5 and O -2.

Local structure and the atoms' vibrations of polymorph S15: near contacts, from the learned potential's harmonic phonons
| Pair | Contacts in the primitive cell | Mean length (Å) | Static variance (Å²) | Thermal σ² at 20 K (Å²) | At 300 K | Range of lengths (Å) | Range of σ² at 300 K |
| --- | --- | --- | --- | --- | --- | --- | --- |
| H–O | 2 | 0.978 | 0.0000 | 0.0051 | 0.0051 | 0.971 to 0.984 | 0.0049 to 0.0053 |
| Na–H | 3 | 2.739 | 0.0021 | 0.0230 | 0.0332 | 2.701 to 2.803 | 0.0320 to 0.0341 |
| Hg–H | 3 | 2.488 | 0.0049 | 0.0130 | 0.0145 | 2.411 to 2.580 | 0.0128 to 0.0161 |
| N–O | 36 | 1.251 | 0.0005 | 0.0017 | 0.0018 | 1.218 to 1.302 | 0.0016 to 0.0021 |
| Na–N | 31 | 3.206 | 0.0398 | 0.0072 | 0.0236 | 2.863 to 3.566 | 0.0152 to 0.0374 |
| Na–O | 46 | 2.515 | 0.0283 | 0.0091 | 0.0308 | 2.306 to 2.993 | 0.0124 to 0.0856 |
| Hg–O | 12 | 2.223 | 0.0167 | 0.0033 | 0.0078 | 1.999 to 2.429 | 0.0024 to 0.0159 |

The atoms' vibrations in S15, where β is the reduced partition function ratio for a nominal isotope one unit heavier than the element's mean mass
| Element | Kinetic energy at 300 K (meV) | Mean force constant (N/m) | 1000 ln β per mass unit at 300 K | At 600 K |
| --- | --- | --- | --- | --- |
| H | 163.30 | 269 | 2398.69 | 956.91 |
| N | 95.47 | 961 | 146.14 | 48.12 |
| O | 60.84 | 386 | 50.21 | 15.46 |
| Na | 41.11 | 44 | 3.76 | 0.96 |
| Hg | 39.77 | 168 | 0.19 | 0.05 |

Limits and warnings
The motion is harmonic, so the peaks are symmetric. These values have no error bar of their own.
In S15 41% of the rms force at 300 K isn't harmonic, so its values at that temperature and above are rough.
For H in S15 51% of the rms force isn't harmonic at 100 K, so that element's motion is rough from there.
No separate long-range electric term is added to the phonons, so the splitting of longitudinal from transverse optical modes is missing at Γ and rough near it.
The Na–O shell has no clear end, as the next distance after 2.993 Å is 3.145 Å.
A shell ends at the widest gap in its distances that begins within 1.35 times the shortest. For loose contacts a small change of structure can move that end far, so their counts and means can't be compared between polymorphs. The Na–H contacts stop at 2.803 Å, and the next is at 3.940 Å. The Hg–H contacts stop at 2.580 Å, and the next is at 4.711 Å.
Neutrons are strongly absorbed by natural Hg, and that absorption is left out.
Hydrogen's ln β is rough, since it is first order in a mass that doubles.

Wall time and hardware
The phonons, the pair distributions and the neutron spectra together, in the learned potential, for S15 (62 atoms in the cell): 148 s on one H100 and 20 CPU cores, both shared with up to five other calculations.
